# Local structure and the atoms' vibrations: SbWS4F, polymorph S7

The nominal charges in SbWS4F are Sb +3, W +6, S -2 and F -1.

Local structure and the atoms' vibrations of polymorph S7: near contacts, from the learned potential's harmonic phonons
| Pair | Contacts in the primitive cell | Mean length (Å) | Static variance (Å²) | Thermal σ² at 20 K (Å²) | At 300 K | Range of lengths (Å) | Range of σ² at 300 K |
| --- | --- | --- | --- | --- | --- | --- | --- |
| Sb–F | 6 | 1.928 | 0.0001 | 0.0019 | 0.0022 | 1.915 to 1.940 | 0.0021 to 0.0024 |
| S–S | 6 | 2.071 | 0.0005 | 0.0023 | 0.0029 | 2.043 to 2.105 | 0.0027 to 0.0033 |
| Sb–S | 12 | 2.465 | 0.0009 | 0.0021 | 0.0036 | 2.406 to 2.503 | 0.0029 to 0.0040 |
| W–S | 36 | 2.401 | 0.0000 | 0.0017 | 0.0025 | 2.391 to 2.410 | 0.0024 to 0.0026 |

The atoms' vibrations in S7, where β is the reduced partition function ratio for a nominal isotope one unit heavier than the element's mean mass
| Element | Kinetic energy at 300 K (meV) | Mean force constant (N/m) | 1000 ln β per mass unit at 300 K | At 600 K |
| --- | --- | --- | --- | --- |
| F | 46.42 | 126 | 14.78 | 3.95 |
| S | 45.85 | 189 | 8.27 | 2.15 |
| Sb | 41.07 | 235 | 0.72 | 0.19 |
| W | 41.90 | 473 | 0.65 | 0.17 |

Limits and warnings
The motion is harmonic, so the peaks are symmetric. These values have no error bar of their own.
For F in S7 48% of the rms force isn't harmonic at 300 K, so that element's motion is rough from there.
No separate long-range electric term is added to the phonons, so the splitting of longitudinal from transverse optical modes is missing at Γ and rough near it.

Wall time and hardware
The phonons, the pair distributions and the neutron spectra together, in the learned potential, for S7 (42 atoms in the cell): 40 s on one H100 and 20 CPU cores, both shared with up to five other calculations.
